# Thermoelectric transport: KRbTlV3Cl9, polymorph F3

The nominal charges in KRbTlV3Cl9 are K +1, Rb +1, Tl +1, V +2 and Cl -1.

Seebeck coefficient from the bands alone at 300 K, by net doping, for F3-1213 with a gap of 1.95 eV, and for each other ordering listed with its own gap, in μV/K (VASP, r²SCAN+U without spin–orbit coupling; BoltzTraP2; ± is the largest change with a tenth of the k-points left out)
| State | Carriers | 10¹⁸ per cm³ | 10¹⁹ | 10²⁰ | 10¹⁹, with the rate following the density of states |
| --- | --- | --- | --- | --- | --- |
| F3-1213 | holes | +673 | +474 ± 23 | +273 | +500 |
| F3-1213 | electrons | −630 | −432 ± 7 | −237 | −393 |
| F3-448 | holes | +666 | +468 ± 3 | +268 | +498 |
| F3-448 | electrons | −563 | −367 ± 4 | −187 | −286 |
| F3-1 | holes (too heavy for band transport) | +776 | +578 ± 2 | +380 | +534 |
| F3-1 | electrons (too heavy for band transport) | −673 | −475 ± 1 | −277 | −448 |

Spins
U − J is 1 eV on V d, as fixed by matching HSE06's moment in this compound. For F3-1213: The moments were started parallel, which needn't be the lowest order, and the cell ended with 36.0 μB. That state is kept at every temperature. That parts the two spins' edges by over 1.2 eV for holes and 19 meV for electrons. For F3-448: The moments were started parallel, which needn't be the lowest order, and the cell ended with 36.0 μB. That state is kept at every temperature. That parts the two spins' edges by over 1.2 eV for holes and 68 meV for electrons. For F3-1: The moments were started opposed, as in the lowest of the calculated orders, and the cell ended with 0.0 μB. That state is kept at every temperature. So these orderings differ in spin order too, which may cause some of the differences between their values. Once heat disorders the moments both spins would count alike, which can double a band's effective density of states and add up to (k/e) ln 2 to the size of its Seebeck coefficient.

Means over the polymorph's orderings, by the shares that they stand for at 300 K
| Quantity | Mean | Least | Most | Share covered |
| --- | --- | --- | --- | --- |
| Holes' Seebeck coefficient from the bands at 10¹⁹ per cm³ and 300 K (μV/K) | +472 ± 14 | 468 | 578 | 0.83 |
| Electrons' Seebeck coefficient from the bands at 10¹⁹ per cm³ and 300 K (μV/K) | −403 ± 5 | −475 | −367 | 0.83 |
Least and Most include F3-1, which has under 0.5% of the weight and alone has opposed spins.

No power factor or zT
Neither is given for holes and electrons in F3-1213, F3-448 and F3-1, since their scattering wasn't calculated.
